# Local structure and the atoms' vibrations: RbXeF3, polymorph S5

The nominal charges in RbXeF3 are Rb +1, Xe +2 and F -1.

Local structure and the atoms' vibrations of polymorph S5: near contacts, from the learned potential's harmonic phonons
| Pair | Contacts in the primitive cell | Mean length (Å) | Static variance (Å²) | Thermal σ² at 20 K (Å²) | At 300 K | Range of lengths (Å) | Range of σ² at 300 K |
| --- | --- | --- | --- | --- | --- | --- | --- |
| Rb–F | 24 | 2.809 | 0.0010 | 0.0069 | 0.0220 | 2.752 to 2.839 | 0.0200 to 0.0242 |
| Xe–F | 8 | 1.995 | 0.0000 | 0.0020 | 0.0024 | 1.991 to 1.999 | 0.0023 to 0.0024 |

The atoms' vibrations in S5, where β is the reduced partition function ratio for a nominal isotope one unit heavier than the element's mean mass
| Element | Kinetic energy at 300 K (meV) | Mean force constant (N/m) | 1000 ln β per mass unit at 300 K | At 600 K |
| --- | --- | --- | --- | --- |
| F | 44.08 | 86 | 10.26 | 2.70 |
| Rb | 39.42 | 44 | 0.29 | 0.07 |
| Xe | 40.84 | 230 | 0.60 | 0.16 |

Limits and warnings
The motion is harmonic, so the peaks are symmetric. These values have no error bar of their own. In a shaken cell the potential's harmonic forces are 0.98 times r²SCAN+rVV10's, and σ² goes as the inverse square root of that ratio when cold and as its inverse when hot.
As relaxed in the potential, S5 has only the symmetry P-1 within the tolerance used, so tensors' entries that DFT's P2_1/c forbids, and small differences between its equal sites, shouldn't be trusted.
With the force constants interpolated between the supercell's own wave vectors, S5 has imaginary modes down to 0.15i THz, which are left out of any sum that meets them. At q = (1/2, 0, 0) in the conventional cell's reciprocal axes, interpolation gives 0.15i THz, and a supercell that holds that wave vector gives 0.16i THz. So the potential has a weak instability there, and values that hang on the lowest modes are unsure.
In S5 52% of the rms force at 600 K isn't harmonic, so its values at that temperature and above are rough.
No separate long-range electric term is added to the phonons, so the splitting of longitudinal from transverse optical modes is missing at Γ and rough near it.

Wall time and hardware
The phonons, the pair distributions and the neutron spectra together, in the learned potential, for S5 (20 atoms in the cell): 18 s on one H100 and 20 CPU cores, both shared with up to five other calculations.
